# A pull to the peak of the stress for S2: LiAgH2O2

Its self-consistent runs. A gap that is reported also takes in k-points off these meshes
| Program | Functional | Cutoff (eV) | Cell | Å³/atom | k-points | Energy (eV) | Band edges on its mesh (eV) | Pressure (GPa) | Largest force (eV/Å) |
| --- | --- | --- | --- | --- | --- | --- | --- | --- | --- |
| Our DFT code | r2scan+rvv10 | 500 | Li4Ag4O8H8 | 9.264 | 26 | −35909.15277 | 6.1264 8.1566 | −0.320 | 0.0018 |
| Our DFT code | r2scan+rvv10 | 500 | Li4Ag4O8H8 | 9.356 | 26 | −35909.14338 | 5.9799 7.9939 | −0.983 | 0.0013 |
| Our DFT code | r2scan+rvv10 | 500 | Li4Ag4O8H8 | 9.356 | 26 | −35909.14921 | 6.0117 8.0290 | −0.711 | 0.0013 |
| Our DFT code | r2scan+rvv10 | 500 | Li4Ag4O8H8 | 9.263 | 26 | −35909.14940 | 6.1414 8.1828 | −0.180 | 0.0007 |
| Our DFT code | r2scan+rvv10 | 500 | Li4Ag4O8H8 | 9.270 | 26 | −35909.15279 | 6.1194 8.1494 | −0.343 | 0.0014 |
| Our DFT code | r2scan+rvv10 | 500 | Li4Ag4O8H8 | 9.404 | 26 | −35909.06424 | 5.9137 8.0347 | −0.618 | 0.0018 |
| Our DFT code | r2scan+rvv10 | 500 | Li4Ag4O8H8 | 9.453 | 26 | −35909.06766 | 5.8347 7.9446 | −0.998 | 0.0008 |
| Our DFT code | r2scan+rvv10 | 500 | Li4Ag4O8H8 | 9.454 | 26 | −35909.06768 | 5.8340 7.9444 | −0.994 | 0.0008 |
| Our DFT code | r2scan+rvv10 | 500 | Li4Ag4O8H8 | 9.692 | 26 | −35908.96310 | 5.4759 7.6851 | −0.613 | 0.0005 |
| Our DFT code | r2scan+rvv10 | 500 | Li4Ag4O8H8 | 9.650 | 26 | −35908.99323 | 5.5077 7.7051 | −0.599 | 0.0009 |
| Our DFT code | r2scan+rvv10 | 500 | Li4Ag4O8H8 | 9.563 | 26 | −35909.00426 | 5.5941 7.7734 | −0.467 | 0.0017 |
| Our DFT code | r2scan+rvv10 | 500 | Li4Ag4O8H8 | 9.560 | 26 | −35909.00455 | 5.5975 7.7815 | −0.441 | 0.0021 |
| Our DFT code | r2scan+rvv10 | 500 | Li4Ag4O8H8 | 9.554 | 26 | −35909.00456 | 5.6068 7.7878 | −0.424 | 0.0016 |
| Our DFT code | r2scan+rvv10 | 500 | Li4Ag4O8H8 | 9.554 | 26 | −35909.00457 | 5.6064 7.7882 | −0.422 | 0.0012 |
| Our DFT code | r2scan+rvv10 | 500 | Li4Ag4O8H8 | 9.362 | 26 | −35909.12023 | 5.9737 8.0459 | −0.711 | 0.0013 |
| Our DFT code | r2scan+rvv10 | 500 | Li4Ag4O8H8 | 9.574 | 26 | −35909.01080 | 5.6468 7.8109 | −0.252 | 0.0009 |
| Our DFT code | r2scan+rvv10 | 500 | Li4Ag4O8H8 | 9.589 | 26 | −35909.02971 | 5.6140 7.7696 | −0.371 | 0.0007 |
| Our DFT code | r2scan+rvv10 | 500 | Li4Ag4O8H8 | 9.566 | 26 | −35909.03521 | 5.6241 7.7725 | −0.399 | 0.0010 |
| Our DFT code | r2scan+rvv10 | 500 | Li4Ag4O8H8 | 9.554 | 26 | −35909.03543 | 5.6381 7.7873 | −0.357 | 0.0014 |
| Our DFT code | r2scan+rvv10 | 500 | Li4Ag4O8H8 | 9.549 | 26 | −35909.03546 | 5.6447 7.7944 | −0.338 | 0.0024 |
| Our DFT code | r2scan+rvv10 | 500 | Li4Ag4O8H8 | 9.408 | 26 | −35909.09615 | 5.9030 7.9947 | −0.866 | 0.0009 |
| Our DFT code | r2scan+rvv10 | 500 | Li4Ag4O8H8 | 9.514 | 26 | −35909.02387 | 5.7446 7.8775 | −1.137 | 0.0007 |
